# Inelastic neutron scattering: Y12ZnSn4, polymorph S16

Y12ZnSn4 is treated as an alloy, with no charges.

Inelastic neutron scattering of polymorph S16: peaks of a powder's coherent one-phonon spectrum at 20 K, from the learned potential's phonons, averaged over Q from 2 to 10 1/Å
A peak is a bin, 0.30 meV wide, that stands over three combined standard errors above the dip between it and any higher one. The search starts after the first bin that lies wholly above 0.1 THz, and at most the ten highest are listed.
| Energy (meV) | THz | S (fm² per meV and atom) | Standard error of S over ten batches of directions |
| --- | --- | --- | --- |
| 7.1 | 1.71 | 0.3636 | ±0.0113 |
| 8.9 | 2.14 | 0.3165 | ±0.0059 |
| 9.5 | 2.29 | 0.2796 | ±0.0050 |
| 10.4 | 2.50 | 0.2792 | ±0.0061 |
| 11.9 | 2.87 | 0.2492 | ±0.0047 |
| 13.1 | 3.16 | 0.2549 | ±0.0062 |
| 13.7 | 3.30 | 0.2400 | ±0.0054 |
| 14.6 | 3.52 | 0.2258 | ±0.0066 |
| 15.5 | 3.74 | 0.2292 | ±0.0051 |
| 17.3 | 4.17 | 0.1925 | ±0.0039 |

Limits and warnings
The bars cover the sampling alone. Incoherent scattering, absorption, scattering by several phonons and the modes' widths are left out, as is which Q and E an instrument can reach.

Wall time and hardware
The phonons, the pair distributions and the neutron spectra together, in the learned potential, for S16 (17 atoms in the cell): 16 s on one H100 and 20 CPU cores, both shared with up to five other calculations.
